# Phonons of CaH2 in DFT: Rb9Ca5Sn4H27

Calculated with VASP (r²SCAN+rVV10) and phonopy.

## The displacements

| Run | Atom | Displacement (Å) | Energy above the undisplaced cell (meV) | Restoring force over displacement (eV/Å²) | Electronic steps |
| --- | --- | --- | --- | --- | --- |
| 1 | H 1 | 0.0103 0.0124 0.0118 | 0.50 | 2.426 | 9 |
| 2 | H 1 | 0.0103 −0.0124 −0.0118 | 0.42 | 2.052 | 9 |
| 3 | H 33 | 0.0103 0.0124 0.0118 | 0.99 | 3.997 | 9 |
| 4 | H 33 | 0.0103 −0.0124 −0.0118 | 0.88 | 3.818 | 9 |
| 5 | Ca 65 | 0.0103 0.0124 0.0118 | 1.53 | 7.403 | 9 |
| 6 | Ca 65 | 0.0103 −0.0124 −0.0118 | 1.20 | 6.479 | 9 |
| 7 | H 1 | −0.0103 −0.0124 −0.0118 | 0.59 | 2.440 | 9 |
| 8 | H 1 | −0.0103 0.0124 0.0118 | 0.52 | 2.049 | 9 |
| 9 | H 33 | −0.0103 −0.0124 −0.0118 | 0.70 | 3.873 | 9 |
| 10 | H 33 | −0.0103 0.0124 0.0118 | 0.76 | 3.822 | 9 |
| 11 | Ca 65 | −0.0103 −0.0124 −0.0118 | 1.57 | 7.468 | 9 |
| 12 | Ca 65 | −0.0103 0.0124 0.0118 | 1.49 | 6.394 | 9 |

## The run that the report quotes

```
DAV:   3    -0.659289313528E+03    0.20699E-01   -0.42681E-02   928   0.674E-01    0.289E+00
DAV:   4    -0.659270225836E+03    0.19088E-01   -0.46987E-02   904   0.433E-01    0.475E-01
DAV:   5    -0.659268431628E+03    0.17942E-02   -0.14800E-02   944   0.252E-01    0.319E-01
DAV:   6    -0.659268453902E+03   -0.22274E-04   -0.69557E-04   952   0.927E-02    0.117E-01
DAV:   7    -0.659268447468E+03    0.64343E-05   -0.49154E-05   648   0.225E-02    0.426E-02
DAV:   8    -0.659268453335E+03   -0.58676E-05   -0.51055E-06   504   0.104E-02    0.195E-02
DAV:   9    -0.659268454855E+03   -0.15200E-05   -0.18671E-06   448   0.863E-03
   1 F= -.65926845E+03 E0= -.65926845E+03  d E =-.254138E-30
```

```
  FREE ENERGIE OF THE ION-ELECTRON SYSTEM (eV)
  ---------------------------------------------------
  free  energy   TOTEN  =      -659.26845486 eV

  energy  without entropy=     -659.26845486  energy(sigma->0) =     -659.26845486
 POSITION                                       TOTAL-FORCE (eV/Angst)
 -----------------------------------------------------------------------------------
      8.63727     -0.88545     -2.17542         0.006225      0.001020     -0.001352
      2.77572      2.65634     -8.91351         0.004368     -0.000205      0.000781
      2.77572     -0.88545     -8.91351         0.004492     -0.000001      0.000118
      8.63727      2.65634     -2.17542         0.005268     -0.000988     -0.001326
      2.77572     -0.88545     -2.17542         0.003487     -0.000237     -0.001167
      2.77572      9.73990     -2.17542         0.004551      0.000580      0.000162
      2.77572      6.19812     -2.17542         0.000928      0.002550     -0.007696
      2.77572      2.65634     -2.17542         0.003228     -0.002401     -0.002294
      3.08583      4.42723      2.17542        -0.002085      0.002682      0.007177
     -2.77572      7.96901     -4.56267        -0.004547     -0.000706      0.000615
     -2.77572      4.42723     -4.56267        -0.004050     -0.000924     -0.000013
      3.08583      7.96901      2.17542         0.003810     -0.000137      0.001347
      3.08583     -2.65634     -4.56267        -0.005155      0.000903      0.000410
      3.08583      7.96901     -4.56267        -0.004250      0.000686     -0.000567
      3.08583      4.42723     -4.56267        -0.004888     -0.000886     -0.001106
      3.08583      0.88545     -4.56267        -0.006102     -0.000537     -0.000008
      5.70650      6.19812      5.54446         0.004019      0.000242     -0.001524
     -0.15506      9.73990     -1.19363         0.004137      0.000760      0.000397
     -0.15506      6.19812     -1.19363         0.002708      0.000376     -0.000221
     -0.15506      2.65634     -1.19363         0.003208     -0.001379     -0.000864
      5.70650     -0.88545     -1.19363         0.004503     -0.000241      0.000335
     -0.15506      2.65634     -7.93171         0.004772     -0.000625      0.001979
      5.70650      6.19812     -1.19363         0.009466      0.006970      0.006162
      5.70650      2.65634     -1.19363         0.006471     -0.001955     -0.000034
      6.01661     -2.65634     -5.54446        -0.005998     -0.000524      0.000338
      0.15506      0.88545    -12.28255        -0.004752     -0.000415     -0.000747
      6.01661      4.42723     -5.54446        -0.004182     -0.000178     -0.000895
      6.01661      0.88545     -5.54446        -0.005097      0.001401      0.000321
      6.01661      4.42723      1.19363         0.000027      0.006019      0.005854
      0.15506      7.96901     -5.54446        -0.003993     -0.000457     -0.000446
      0.15506      4.42723     -5.54446        -0.004806     -0.001318     -0.000582
      0.15506      0.88545     -5.54446        -0.002439      0.002416      0.003193
      3.77923      4.42723     -7.22312        -0.009371      0.000013     -0.003557
      3.77923      0.88545     -7.22312        -0.010217      0.000102     -0.002657
      3.77923     -2.65634     -7.22312        -0.009804      0.000020     -0.003109
      9.64078      0.88545     -0.48503        -0.009080     -0.000222     -0.004369
     -2.08232      4.42723     -7.22312        -0.009212     -0.000692     -0.002573
      3.77923      7.96901     -0.48503        -0.005130      0.005277      0.001387
      3.77923      4.42723     -0.48503         0.000939      0.023708      0.013016
      3.77923      0.88545     -0.48503        -0.009687     -0.001177     -0.003601
      2.08232      6.19812      0.48503         0.022909      0.006101      0.009457
      2.08232      2.65634      0.48503         0.008159     -0.001791      0.003656
     -3.77923      6.19812     -6.25305         0.009182     -0.000384      0.002622
      2.08232      9.73990      0.48503         0.010412      0.000008      0.004255
      2.08232     -0.88545     -6.25305         0.006259      0.001711      0.004913
      7.94387      2.65634      0.48503         0.009532      0.000010      0.003114
      2.08232      6.19812     -6.25305         0.009366     -0.000211      0.002352
      2.08232      2.65634     -6.25305         0.007461     -0.001307      0.003686
      6.71001     -2.65634     -2.88401        -0.009815      0.000042      0.004088
      0.84845      0.88545     -9.62210        -0.008796      0.000510      0.003451
      6.71001      4.42723     -2.88401        -0.008195     -0.000462      0.002505
      6.71001      0.88545     -2.88401        -0.008071     -0.000044      0.002486
      6.71001      4.42723      3.85408        -0.009822      0.001479      0.002832
      0.84845      7.96901     -2.88401        -0.010158      0.000781      0.002686
      0.84845      4.42723     -2.88401        -0.010582     -0.001323      0.001431
      0.84845      0.88545     -2.88401        -0.010809     -0.001043      0.001049
      5.01310      6.19812      2.88401         0.019834      0.005544      0.017987
     -0.84845      9.73990     -3.85408         0.009968      0.000519     -0.002131
     -0.84845      6.19812     -3.85408         0.008920     -0.000335     -0.003332
     -0.84845      2.65634     -3.85408         0.009328     -0.002444     -0.004620
      5.01310     -0.88545     -3.85408         0.008789      0.000158     -0.002929
     -0.84845      2.65634    -10.59217         0.009006      0.000290     -0.002844
      5.01310      6.19812     -3.85408         0.010194      0.000418     -0.004098
      5.01310      2.65634     -3.85408         0.009751     -0.000702     -0.003931
      4.34348      6.21055      0.76255        -0.070750     -0.086702     -0.096407
      4.33320      2.65634      0.75072         0.005610      0.014309     -0.008089
     -1.52835      6.19812     -5.98736         0.008409      0.002069     -0.004807
     -1.52835      2.65634     -5.98736         0.004766      0.016689     -0.009770
      4.33320     -0.88545     -5.98736         0.011109     -0.000356     -0.006282
      4.33320     -4.42723     -5.98736         0.008836     -0.000153     -0.004595
      4.33320      6.19812     -5.98736         0.007224      0.000261     -0.002896
      4.33320      2.65634     -5.98736         0.008541      0.000436     -0.005051
      1.52835      4.42723     -7.48881        -0.007546      0.000580      0.005160
      1.52835      0.88545     -7.48881        -0.003223      0.000943     -0.002733
      7.38990      4.42723     -0.75072        -0.012054      0.000232      0.004218
      7.38990      0.88545     -0.75072        -0.009456      0.000806      0.006846
      1.52835     11.51079     -0.75072        -0.007853     -0.000220      0.006139
      1.52835      7.96901     -0.75072        -0.004362     -0.008213      0.005558
      1.52835      4.42723     -0.75072         0.009147      0.009638      0.012489
      1.52835      0.88545     -0.75072        -0.006293      0.001527      0.007234
      7.26398     -0.88545     -4.11977         0.007022     -0.004775     -0.000548
      1.40242      2.65634    -10.85786         0.008861      0.000815      0.003820
      1.40242     -0.88545    -10.85786         0.007104      0.000432      0.006388
      7.26398      2.65634     -4.11977         0.004630      0.002191      0.006885
      1.40242     -0.88545     -4.11977         0.025839     -0.004526      0.016180
      1.40242      9.73990     -4.11977         0.007303     -0.001696      0.005623
      1.40242      6.19812     -4.11977         0.009637      0.000745      0.008056
      1.40242      2.65634     -4.11977         0.011257      0.004582      0.009831
      4.45913      4.42723      4.11977        -0.010078     -0.005022     -0.004070
     -1.40242      7.96901     -2.61832        -0.006729     -0.000413     -0.005954
     -1.40242      4.42723     -2.61832        -0.007623      0.001482     -0.004067
      4.45913      7.96901      4.11977        -0.008829      0.005485      0.009001
      4.45913     -2.65634     -2.61832        -0.007265      0.000252     -0.006923
      4.45913      7.96901     -2.61832        -0.009464     -0.005526     -0.003924
      4.45913      4.42723     -2.61832        -0.010823      0.005387      0.005838
      4.45913      0.88545     -2.61832        -0.007528      0.001698     -0.004721
 -----------------------------------------------------------------------------------
    total drift:                                0.000669     -0.000125      0.000548
```

## Frequencies at the wave vectors that the supercell holds, in THz

(0.250, 0.500, 0.000): 3.47 3.47 4.68 4.68 4.75 4.75 6.14 6.14 6.27 6.27 7.52 7.52 18.75 18.75 20.06 20.06 20.97 20.97 22.22 22.22 24.07 24.07 24.85 24.85 29.16 29.16 29.35 29.35 31.44 31.44 32.37 32.37 33.85 33.85 34.25 34.25

(0.250, 0.000, 0.500): 3.61 3.61 4.19 4.19 5.37 5.37 5.82 5.82 6.87 6.87 7.30 7.30 18.59 18.59 19.87 19.87 20.65 20.65 23.53 23.53 23.87 23.87 25.34 25.34 28.60 28.60 29.31 29.31 31.18 31.18 32.44 32.44 33.50 33.50 34.79 34.79

(0.000, 0.500, 0.500): 3.75 3.75 3.93 3.93 4.24 4.24 4.77 4.77 6.79 6.79 6.83 6.83 19.50 19.50 19.82 19.82 21.44 21.44 21.76 21.76 23.58 23.58 27.22 27.22 29.77 29.77 29.85 29.85 30.38 30.38 31.91 31.91 33.61 33.61 35.20 35.20

(0.500, 0.500, 0.500): 4.50 4.50 4.50 4.50 5.39 5.39 5.39 5.39 7.79 7.79 7.79 7.79 19.23 19.23 19.23 19.23 21.22 21.22 21.22 21.22 23.98 23.98 23.98 23.98 28.94 28.94 28.94 28.94 31.82 31.82 31.82 31.82 34.11 34.11 34.11 34.11

(0.500, 0.000, 0.000): 4.64 4.64 4.75 4.75 5.39 5.39 6.01 6.01 7.18 7.18 7.71 7.71 19.43 19.43 19.58 19.58 21.23 21.23 22.81 22.81 23.58 23.58 24.73 24.73 28.21 28.21 28.75 28.75 31.66 31.66 32.67 32.67 33.62 33.62 34.00 34.00

Further known sources of error: the phonons' missing dipole–dipole term.
